# Powder patterns and thermal motion: SrMnAg2I8, polymorph F3

DFT here is VASP in r²SCAN+rVV10.

The nominal charges in SrMnAg2I8 are Sr +2, Mn +4, Ag +1 and I -1.

Conventional cell of polymorph F3 at 300 K, from DFT's static cell and the learned potential's expansion by zero-point and thermal motion together
Polymorph F3's values are those of ordering F3-1 (P1, 48 atoms) alone. It stands for 100% of the weight at 300 K, which is its own and that of any other orderings that weren't calculated and are assigned to it. It is periodic, so disorder among the sites isn't included.
| Space group | a (Å) | b | c | α (°) | β | γ |
| --- | --- | --- | --- | --- | --- | --- |
| P1 | 4.457 | 17.835 | 22.653 | 78.3 | 88.6 | 89.9 |

Its highest X-ray peaks from 2θ = 3.1° to 70°, simulated for a wavelength of 1.5406 Å and lines 0.12° wide, each given by the reflection that adds the most at its top, and how far the learned potential's own cell would shift that
| h k l | d (Å) | 2θ (°) | Peak's height (highest = 100) | Shift in 2θ (°) |
| --- | --- | --- | --- | --- |
| 0 0 6 | 3.696 | 24.06 | 42 | 0.01 |
| −1 2 4 | 3.344 | 26.63 | 41 | 0.20 |
| 0 5 4 | 3.269 | 27.26 | 70 | −0.07 |
| 1 3 −2 | 3.236 | 27.54 | 40 | 0.29 |
| 0 5 −2 | 3.153 | 28.28 | 100 | 0.12 |
| −1 3 4 | 3.138 | 28.42 | 57 | 0.18 |

Mean square displacements in F3 at 300 K, in the learned potential (Å²)
| Mn | Sr | Ag | I |
| --- | --- | --- | --- |
| 0.0270 | 0.0271 | 0.0556 | 0.0303 |

Limits and warnings
Texture, absorption, anomalous scattering and diffuse scattering are left out.
Each ordering is periodic, so lines that come only from its order would be weaker, broader or absent in a disordered sample.
The neutron pattern is the nuclei's alone, with no magnetic lines.
In F3 45% of the rms force at 300 K isn't harmonic, so its values at that temperature and above are rough.
No separate long-range electric term is added to the phonons, so the splitting of longitudinal from transverse optical modes is missing at Γ and rough near it.
Fluorescence from Mn would raise the background at this wavelength (copper Kα₁).
